# Raman spectra of a single crystal: Na2Li2TiSiF12, polymorph F3

The nominal charges in Na2Li2TiSiF12 are Na +1, Li +1, Ti +4, Si +4 and F -1.

Settings, polymorph F3 of Na2Li2TiSiF12
Our DFT code, 500 eV, 0 K, no spin or spin–orbit coupling; structure and forces: r²SCAN+rVV10; field response: r²SCAN
share of the polymorph at 300 K that each stands for: ordering S20 (P2), 72%
error bars cover: the k-mesh, where a test is given; never the functional's error or temperature
not calculated: resonance, line widths, longitudinal lines

Strongest Raman line of a single crystal in each geometry, ordering S20 (P2) (largest area = 100)
geometry  cm⁻¹   symmetry  area
xx        613.3  A         82.5
yy        613.3  A         80.4
zz        613.3  A         100.0
yz        338.9  B         6.8
xz        356.9  A         6.2
xy        338.9  B         7.8
error bar of the strongest areas, from the program's bound: ± 5%
laser: 2.33 eV; gap on the k-mesh: 5.44 eV (direct 5.45 eV) in r²SCAN+rVV10, 5.44 eV in r²SCAN on the mesh of the field's run, 7.15 eV in HSE06 on its own mesh
